# Phonons of S6 in DFT: TiBe2Se3O10

Calculated with VASP (r²SCAN+rVV10) and phonopy.

## The displacements

| Run | Atom | Displacement (Å) | Energy above the undisplaced cell (meV) | Restoring force over displacement (eV/Å²) | Electronic steps |
| --- | --- | --- | --- | --- | --- |
| 1 | Be 1 | 0.0144 0.0053 0.0128 | 3.12 | 14.938 | 11 |
| 2 | Be 1 | 0.0155 −0.0127 −0.0000 | 2.55 | 12.545 | 12 |
| 3 | Be 1 | 0.0151 0.0071 −0.0110 | 3.54 | 17.347 | 11 |
| 4 | Be 6 | 0.0144 0.0053 0.0128 | 2.38 | 12.150 | 12 |
| 5 | Be 6 | 0.0155 −0.0127 −0.0000 | 2.89 | 14.111 | 11 |
| 6 | Be 6 | 0.0151 0.0071 −0.0110 | 3.15 | 15.593 | 11 |
| 7 | O 11 | 0.0144 0.0053 0.0128 | 2.47 | 12.160 | 12 |
| 8 | O 11 | 0.0155 −0.0127 −0.0000 | 4.21 | 21.070 | 11 |
| 9 | O 11 | 0.0151 0.0071 −0.0110 | 1.61 | 7.249 | 11 |
| 10 | O 16 | 0.0144 0.0053 0.0128 | 1.49 | 8.075 | 11 |
| 11 | O 16 | 0.0155 −0.0127 −0.0000 | 4.13 | 19.307 | 12 |
| 12 | O 16 | 0.0151 0.0071 −0.0110 | 1.96 | 10.187 | 12 |
| 13 | O 21 | 0.0144 0.0053 0.0128 | 4.45 | 22.577 | 11 |
| 14 | O 21 | 0.0155 −0.0127 −0.0000 | 3.38 | 15.204 | 11 |
| 15 | O 21 | 0.0151 0.0071 −0.0110 | 2.41 | 12.953 | 11 |
| 16 | O 26 | 0.0144 0.0053 0.0128 | 5.86 | 27.446 | 12 |
| 17 | O 26 | 0.0155 −0.0127 −0.0000 | 3.08 | 14.785 | 11 |
| 18 | O 26 | 0.0151 0.0071 −0.0110 | 3.41 | 16.253 | 11 |
| 19 | O 31 | 0.0144 0.0053 0.0128 | 2.67 | 12.420 | 12 |
| 20 | O 31 | 0.0155 −0.0127 −0.0000 | 2.95 | 14.501 | 11 |
| 21 | O 31 | 0.0151 0.0071 −0.0110 | 5.85 | 28.371 | 12 |
| 22 | O 36 | 0.0144 0.0053 0.0128 | 2.18 | 10.299 | 12 |
| 23 | O 36 | 0.0155 −0.0127 −0.0000 | 3.78 | 18.437 | 12 |
| 24 | O 36 | 0.0151 0.0071 −0.0110 | 7.35 | 36.752 | 11 |
| 25 | O 41 | 0.0144 0.0053 0.0128 | 1.57 | 6.154 | 11 |
| 26 | O 41 | 0.0155 −0.0127 −0.0000 | 4.30 | 23.772 | 10 |
| 27 | O 41 | 0.0151 0.0071 −0.0110 | 4.21 | 23.480 | 10 |
| 28 | O 46 | 0.0144 0.0053 0.0128 | 1.97 | 10.050 | 12 |
| 29 | O 46 | 0.0155 −0.0127 −0.0000 | 2.19 | 12.084 | 11 |
| 30 | O 46 | 0.0151 0.0071 −0.0110 | 3.26 | 15.942 | 12 |
| 31 | O 51 | 0.0144 0.0053 0.0128 | 1.50 | 8.863 | 12 |
| 32 | O 51 | 0.0155 −0.0127 −0.0000 | 4.01 | 20.759 | 11 |
| 33 | O 51 | 0.0151 0.0071 −0.0110 | 6.89 | 35.080 | 12 |
| 34 | O 56 | 0.0144 0.0053 0.0128 | 6.24 | 29.525 | 11 |
| 35 | O 56 | 0.0155 −0.0127 −0.0000 | 1.16 | 4.689 | 11 |
| 36 | O 56 | 0.0151 0.0071 −0.0110 | 1.33 | 7.475 | 11 |
| 37 | Ti 61 | 0.0144 0.0053 0.0128 | 4.85 | 26.757 | 12 |
| 38 | Ti 61 | 0.0155 −0.0127 −0.0000 | 6.39 | 33.164 | 11 |
| 39 | Ti 61 | 0.0151 0.0071 −0.0110 | 7.52 | 35.954 | 10 |
| 40 | Se 66 | 0.0144 0.0053 0.0128 | 5.77 | 28.928 | 11 |
| 41 | Se 66 | 0.0155 −0.0127 −0.0000 | 5.84 | 29.267 | 12 |
| 42 | Se 66 | 0.0151 0.0071 −0.0110 | 7.72 | 37.705 | 11 |
| 43 | Se 71 | 0.0144 0.0053 0.0128 | 6.21 | 32.955 | 11 |
| 44 | Se 71 | 0.0155 −0.0127 −0.0000 | 7.15 | 35.493 | 12 |
| 45 | Se 71 | 0.0151 0.0071 −0.0110 | 7.18 | 35.805 | 11 |
| 46 | Se 76 | 0.0144 0.0053 0.0128 | 6.66 | 33.722 | 11 |
| 47 | Se 76 | 0.0155 −0.0127 −0.0000 | 6.83 | 34.849 | 12 |
| 48 | Se 76 | 0.0151 0.0071 −0.0110 | 7.08 | 36.278 | 12 |
| 49 | Be 1 | −0.0144 −0.0053 −0.0128 | 2.91 | 15.178 | 12 |
| 50 | Be 1 | −0.0155 0.0127 0.0000 | 2.48 | 12.566 | 11 |
| 51 | Be 1 | −0.0151 −0.0071 0.0110 | 3.25 | 16.597 | 11 |
| 52 | Be 6 | −0.0144 −0.0053 −0.0128 | 2.28 | 11.124 | 11 |
| 53 | Be 6 | −0.0155 0.0127 0.0000 | 3.00 | 15.367 | 11 |
| 54 | Be 6 | −0.0151 −0.0071 0.0110 | 3.01 | 15.188 | 11 |
| 55 | O 11 | −0.0144 −0.0053 −0.0128 | 2.50 | 12.702 | 11 |
| 56 | O 11 | −0.0155 0.0127 0.0000 | 4.06 | 20.237 | 11 |
| 57 | O 11 | −0.0151 −0.0071 0.0110 | 1.27 | 7.192 | 12 |
| 58 | O 16 | −0.0144 −0.0053 −0.0128 | 1.72 | 7.991 | 12 |
| 59 | O 16 | −0.0155 0.0127 0.0000 | 3.38 | 18.218 | 12 |
| 60 | O 16 | −0.0151 −0.0071 0.0110 | 2.04 | 9.828 | 12 |
| 61 | O 21 | −0.0144 −0.0053 −0.0128 | 4.67 | 22.995 | 11 |
| 62 | O 21 | −0.0155 0.0127 0.0000 | 2.64 | 14.887 | 12 |
| 63 | O 21 | −0.0151 −0.0071 0.0110 | 2.76 | 12.899 | 11 |
| 64 | O 26 | −0.0144 −0.0053 −0.0128 | 5.46 | 29.131 | 12 |
| 65 | O 26 | −0.0155 0.0127 0.0000 | 2.78 | 14.499 | 11 |
| 66 | O 26 | −0.0151 −0.0071 0.0110 | 3.17 | 16.682 | 11 |
| 67 | O 31 | −0.0144 −0.0053 −0.0128 | 2.32 | 12.497 | 11 |
| 68 | O 31 | −0.0155 0.0127 0.0000 | 2.94 | 14.978 | 12 |
| 69 | O 31 | −0.0151 −0.0071 0.0110 | 6.09 | 31.435 | 12 |
| 70 | O 36 | −0.0144 −0.0053 −0.0128 | 1.97 | 10.447 | 11 |
| 71 | O 36 | −0.0155 0.0127 0.0000 | 3.40 | 17.476 | 12 |
| 72 | O 36 | −0.0151 −0.0071 0.0110 | 6.91 | 34.608 | 12 |
| 73 | O 41 | −0.0144 −0.0053 −0.0128 | 0.93 | 6.316 | 11 |
| 74 | O 41 | −0.0155 0.0127 0.0000 | 5.02 | 22.732 | 10 |
| 75 | O 41 | −0.0151 −0.0071 0.0110 | 5.47 | 24.747 | 10 |
| 76 | O 46 | −0.0144 −0.0053 −0.0128 | 2.03 | 9.940 | 11 |
| 77 | O 46 | −0.0155 0.0127 0.0000 | 2.59 | 11.805 | 12 |
| 78 | O 46 | −0.0151 −0.0071 0.0110 | 3.16 | 16.131 | 11 |
| 79 | O 51 | −0.0144 −0.0053 −0.0128 | 2.04 | 8.789 | 12 |
| 80 | O 51 | −0.0155 0.0127 0.0000 | 4.25 | 20.504 | 12 |
| 81 | O 51 | −0.0151 −0.0071 0.0110 | 6.96 | 34.146 | 12 |
| 82 | O 56 | −0.0144 −0.0053 −0.0128 | 5.52 | 29.221 | 11 |
| 83 | O 56 | −0.0155 0.0127 0.0000 | 0.70 | 4.605 | 11 |
| 84 | O 56 | −0.0151 −0.0071 0.0110 | 1.63 | 7.329 | 11 |
| 85 | Ti 61 | −0.0144 −0.0053 −0.0128 | 5.55 | 25.244 | 11 |
| 86 | Ti 61 | −0.0155 0.0127 0.0000 | 7.06 | 34.058 | 10 |
| 87 | Ti 61 | −0.0151 −0.0071 0.0110 | 6.65 | 34.865 | 10 |
| 88 | Se 66 | −0.0144 −0.0053 −0.0128 | 5.40 | 26.968 | 11 |
| 89 | Se 66 | −0.0155 0.0127 0.0000 | 6.12 | 30.557 | 11 |
| 90 | Se 66 | −0.0151 −0.0071 0.0110 | 7.62 | 38.971 | 12 |
| 91 | Se 71 | −0.0144 −0.0053 −0.0128 | 7.38 | 35.001 | 11 |
| 92 | Se 71 | −0.0155 0.0127 0.0000 | 7.40 | 37.265 | 11 |
| 93 | Se 71 | −0.0151 −0.0071 0.0110 | 7.66 | 38.412 | 12 |
| 94 | Se 76 | −0.0144 −0.0053 −0.0128 | 6.64 | 32.755 | 12 |
| 95 | Se 76 | −0.0155 0.0127 0.0000 | 7.14 | 35.021 | 11 |
| 96 | Se 76 | −0.0151 −0.0071 0.0110 | 6.77 | 33.042 | 12 |

## The run that the report quotes

```
DAV:   5    -0.763116262259E+03    0.33979E-02   -0.16739E-02  1160   0.103E+00    0.268E-01
DAV:   6    -0.763116429943E+03   -0.16768E-03   -0.11842E-02  1144   0.513E-01    0.129E-01
DAV:   7    -0.763116176711E+03    0.25323E-03   -0.13054E-03  1096   0.255E-01    0.539E-02
DAV:   8    -0.763116190758E+03   -0.14047E-04   -0.59986E-04  1176   0.102E-01    0.237E-02
DAV:   9    -0.763116201850E+03   -0.11092E-04   -0.48111E-05  1072   0.389E-02    0.204E-02
DAV:  10    -0.763116196852E+03    0.49977E-05   -0.43625E-06   536   0.236E-02    0.107E-02
DAV:  11    -0.763116197200E+03   -0.34861E-06   -0.22611E-05   848   0.203E-02
   1 F= -.76311620E+03 E0= -.76311620E+03  d E =-.163562E-43
```

```
  FREE ENERGIE OF THE ION-ELECTRON SYSTEM (eV)
  ---------------------------------------------------
  free  energy   TOTEN  =      -763.11619720 eV

  energy  without entropy=     -763.11619720  energy(sigma->0) =     -763.11619720
 POSITION                                       TOTAL-FORCE (eV/Angst)
 -----------------------------------------------------------------------------------
     13.32484     -3.77513      1.92735        -0.002464     -0.003356     -0.009010
      9.91319      3.00222      1.93740        -0.001916      0.000208     -0.004323
     14.78093      3.01725      1.92294        -0.014935     -0.032376     -0.006185
     12.40703      0.36477     -4.49727        -0.008254     -0.005753      0.004255
      8.45710     -3.79016      1.94180        -0.003727     -0.005222      0.000908
     11.88692     -0.23925      4.37534         0.030290      0.024797     -0.093049
      9.51301     -2.89173     -2.04487        -0.000667      0.002394     -0.001124
     14.38075     -2.87670     -2.05933        -0.005539      0.005511      0.004412
     10.96911      3.90065     -2.04928        -0.002458     -0.000264      0.005271
     15.83685      3.91567     -2.06373        -0.004539     -0.000491      0.004215
     21.00959      0.14998     -0.85753        -0.011336      0.006396     -0.001209
      8.78028      2.75738      5.60605         0.000906     -0.012414      0.010843
      6.40637      0.10491     -0.81416        -0.002825     -0.009254      0.010711
     11.27411      0.11993     -0.82862        -0.010854      0.001380      0.002037
     16.14185      0.13496     -0.84307        -0.002940     -0.003536      0.002287
     11.32893     -1.73054      4.80527         0.013042      0.061818     -0.023454
      8.95502     -4.38302     -1.61494        -0.002872      0.017538      0.004562
      5.54338      2.39434     -1.60489        -0.002664      0.020152      0.003966
     10.41112      2.40936     -1.61935        -0.002417      0.023960      0.002931
     15.27886      2.42439     -1.63380         0.000171      0.024195      0.002827
      5.81453     -2.64224     -0.86290        -0.015538      0.026571     -0.026101
     10.68227     -2.62722     -0.87735        -0.006550      0.019342     -0.000384
     15.55001     -2.61219     -0.89181        -0.000040      0.022828     -0.002293
     12.13836      4.16516     -0.88176        -0.001956      0.032832     -0.006158
     17.00610      4.18019     -0.89621         0.001790      0.031317     -0.005147
     12.35753     -3.00167      0.77761        -0.015294     -0.011691     -0.002854
     17.22527     -2.98665      0.76316        -0.012164     -0.007608     -0.005640
     13.81362      3.79070      0.77321        -0.014688      0.005396     -0.013488
     11.43971      1.13823     -5.64701        -0.009420      0.000198     -0.011669
      7.48979     -3.01670      0.79206        -0.017706     -0.007096     -0.011191
     13.10951     -3.03294      3.34615        -0.012811      0.001691     -0.001881
      9.69787      3.74441      3.35620        -0.007288     -0.007250     -0.004457
      7.32396      1.09194     -3.06401        -0.008491     -0.000964     -0.001171
     12.19170      1.10696     -3.07846        -0.003592     -0.004863     -0.009997
     17.05944      1.12199     -3.09292        -0.002599     -0.004794     -0.009290
     12.40853     -0.06566      2.86136        -0.625624     -0.063159      0.447370
     17.26119     -0.05776      2.85794        -0.003032      0.001436      0.000644
     14.88728     -2.71024     -3.56227        -0.005097      0.002159     -0.001856
     11.47564      4.06711     -3.55222        -0.005328      0.002157     -0.002251
      7.52571     -0.08781      2.88685        -0.003081      0.000390     -0.000055
      8.33891     -1.81264     -1.83516         0.013020     -0.012762     -0.027445
     13.20665     -1.79762     -1.84961         0.019398     -0.021504     -0.048121
     18.07439     -1.78259     -1.86407         0.017623     -0.015290     -0.040609
     14.66274      4.99476     -1.85402         0.017848     -0.015208     -0.039786
     10.71281      0.83983      4.58505         0.058582     -0.040414     -0.081021
      4.32299      1.55312      1.84556         0.003441     -0.011503      0.004781
      9.19073      1.56814      1.83110         0.004788     -0.015085      0.006687
     14.05847      1.58317      1.81665         0.041171      0.063423     -0.021418
     11.68456     -1.06931     -4.60356         0.003981     -0.006602     -0.000139
     16.55230     -1.05428     -4.61802         0.002094     -0.007680      0.000329
      9.98636     -3.59326      1.52735         0.007015      0.003751      0.013097
     14.85410     -3.57824      1.51290         0.008547      0.000299      0.011244
     11.44246      3.19911      1.52295         0.004945      0.004833      0.012206
     16.31020      3.21414      1.50849         0.020838      0.006911      0.003001
     13.93629      0.56166     -4.91172         0.013069      0.003206      0.003905
     13.60520     -0.63381      0.65610        -0.019285     -0.025382     -0.096843
     18.47294     -0.61879      0.64164        -0.008012      0.007682     -0.022884
     15.06130      6.15856      0.65169        -0.008417      0.008254     -0.023048
      3.86972     -0.66386      0.68500        -0.013008      0.003741     -0.028382
      8.73746     -0.64884      0.67055        -0.005024      0.007978     -0.014944
      7.44263     -1.41684     -0.45177         0.015354     -0.008006      0.025042
     12.31037     -1.40182     -0.46622         0.040792      0.005737      0.052018
     17.17811     -1.38679     -0.48067         0.002638     -0.012051      0.036302
     13.76647      5.39056     -0.47063         0.007457     -0.025936      0.038894
      9.81654      1.23563      5.96845        -0.005331     -0.006879      0.051590
     10.98693     -3.95968      0.24491        -0.000001     -0.003983     -0.004073
      7.57529      2.81768      0.25496        -0.005003     -0.003412     -0.001197
     12.44303      2.83270      0.24050         0.007639     -0.022808      0.010474
     17.31077      2.84773      0.22605        -0.013588     -0.014561      0.011743
      6.11919     -3.97470      0.25936         0.003065     -0.015328      0.015575
     13.95302     -0.05404      2.23438         0.504238      0.016370     -0.166708
     18.82076     -0.03902      2.21992         0.009669      0.010358      0.022279
     16.44685     -2.69150     -4.20029         0.009682      0.009294      0.020874
      4.21754     -0.08409      2.26329         0.011277      0.013680      0.023447
      9.08528     -0.06907      2.24883         0.002598      0.015776      0.007103
     11.62369     -3.25939      4.13809         0.011070     -0.034248     -0.002059
     16.49143     -3.24436      4.12364         0.003462      0.001534     -0.005633
      5.83814      0.86549     -2.27207         0.009608     -0.002382     -0.008881
     10.70588      0.88051     -2.28653         0.004964     -0.008506      0.003888
     15.57362      0.89554     -2.30098         0.002301     -0.007872      0.005712
 -----------------------------------------------------------------------------------
    total drift:                               -0.002527      0.011812      0.002009
```

## Frequencies at the wave vectors that the supercell holds, in THz

(0.200, 0.400, −0.200): 1.09 1.43 2.30 2.54 3.00 3.21 3.50 4.02 4.11 4.53 5.01 5.36 5.44 6.00 6.21 7.01 7.46 8.09 8.81 9.45 9.67 10.23 10.70 10.98 11.43 12.58 13.07 13.42 14.14 14.91 15.64 15.89 17.59 19.76 20.17 20.44 20.91 21.55 21.86 22.30 23.01 23.48 24.91 25.99 26.91 28.00 28.64 29.55

(−0.400, 0.200, 0.400): 1.37 1.67 2.14 2.45 2.73 3.23 3.71 4.05 4.34 4.55 4.96 5.38 5.91 6.22 6.92 7.26 7.58 8.01 8.54 8.95 9.57 10.08 10.52 11.14 11.47 12.30 12.77 13.64 13.87 14.78 15.74 16.06 17.43 19.26 20.13 20.58 21.17 21.58 22.03 22.43 22.92 23.53 24.66 25.61 26.66 27.97 28.99 29.36

Further known sources of error: the phonons' missing dipole–dipole term.
